# A search for the full decomposition for F2-1: YScAl16Hg2O28

Its self-consistent runs, the preliminary ones and those for corrections included. Energies and band edges depend on the cutoff and k-points, and different programs and functionals share no zero
| Program | Functional | Cutoff (eV) | Cell | Å³/atom | k-points | Energy (eV) | Pressure (GPa) | Largest force (eV/Å) |
| --- | --- | --- | --- | --- | --- | --- | --- | --- |
| VASP | r2scan+rvv10 (spin) | 500 | Al4O6 | 8.514 | 13 | −95.09788 |  | 0.0292 |
| VASP | r2scan+rvv10 | 600 | Al4O6 | 8.441 | 10 | −95.10422 | 0.030 | 0.0027 |
| VASP | r2scan+rvv10 | 600 | Al4O6 | 8.441 | 32 | −95.10554 | 0.064 | 0.0028 |
| VASP | r2scan+rvv10 (spin) | 500 | Hg4O4 | 16.745 | 16 | −221.33204 |  | 0.0650 |
| VASP | r2scan+rvv10 | 600 | Hg4O4 | 16.084 | 10 | −221.40338 | 0.040 | 0.0021 |
| VASP | r2scan+rvv10 | 600 | Hg4O4 | 16.084 | 36 | −221.39152 | 0.082 | 0.0040 |
| VASP | r2scan+rvv10 (spin) | 500 | Sc6Al2O12 | 11.014 | 6 | −239.67618 |  | 0.1189 |
| VASP | r2scan+rvv10 | 600 | Sc6Al2O12 | 10.898 | 6 | −239.73476 | 0.063 | 0.0097 |
| VASP | r2scan+rvv10 | 600 | Sc6Al2O12 | 10.898 | 20 | −239.73561 | 0.031 | 0.0108 |
| VASP | r2scan+rvv10 (spin) | 500 | Y12Al20O48 | 10.815 | 3 | −942.41381 |  | 0.0539 |
| VASP | r2scan+rvv10 | 600 | Y12Al20O48 | 10.757 | 3 | −942.42370 | 0.024 | 0.0019 |
| VASP | r2scan+rvv10 | 600 | Y12Al20O48 | 10.757 | 4 | −942.42467 | 0.025 | 0.0017 |
| VASP | r2scan+rvv10 (spin) | 500 | Sc1Al3 | 17.205 | 10 | −35.51812 |  | 0.0000 |
| VASP | r2scan+rvv10 | 600 | Sc1Al3 | 16.955 | 10 | −35.45157 | 0.114 | 0.0000 |
| VASP | r2scan+rvv10 | 600 | Sc1Al3 | 16.955 | 70 | −35.51518 | −0.018 | 0.0000 |
| VASP | r2scan+rvv10 (spin) | 500 | Y2Al6 | 19.532 | 9 | −83.93674 |  | 0.2939 |
| VASP | r2scan+rvv10 | 600 | Y2Al6 | 19.436 | 12 | −83.86837 | 0.041 | 0.0085 |
| VASP | r2scan+rvv10 | 600 | Y2Al6 | 19.436 | 40 | −83.88864 | −0.109 | 0.1104 |
| VASP | r2scan+rvv10 | 600 | Y2Al6 | 19.459 | 40 | −83.95361 | −0.008 | 0.0020 |
